# Searches of neighbouring compositions: Ca9Ge4Kr5O27

DFT here is VASP in r²SCAN+rVV10. “The potential” is a learned interatomic potential.

The lowest states of the two searches for Ca2GeKrO6, in the potential:
group  atoms  Å³/atom  meV/atom
P1        40    19.17       0.0
P1        40    19.40       0.1
P1        20    18.32       2.4
P1        20    18.35       2.5
P1        20    18.56       2.6
P1        20    18.50       2.6
P1        40    17.23      15.8
P1        40    16.85      16.9
P1        40    16.79      18.0
P1        40    16.85      18.6
P1        40    16.72      19.3
P1        40    16.93      19.3

The lowest of them:
P1; a 6.133, b 9.297, c 13.728, α 97.4, β 95.7, γ 96.1
Ca 0.997 0.930 0.461
Ca 0.081 0.793 0.670
Ca 0.533 0.793 0.356
Ca 0.565 0.989 0.607
Ca 0.518 0.451 0.420
Ca 0.614 0.359 0.671
Ca 0.001 0.227 0.354
Ca 0.025 0.452 0.564
Ge 0.565 0.670 0.614
Ge 0.042 0.622 0.389
Ge 0.105 0.174 0.637
Ge 0.513 0.128 0.413
Kr 0.781 0.195 0.903
Kr 0.200 0.372 0.118
Kr 0.933 0.636 0.934
Kr 0.497 0.755 0.108
O 0.323 0.406 0.885
O 0.055 0.982 0.096
O 0.415 0.477 0.831
O 0.103 0.705 0.513
O 0.882 0.738 0.333
O 0.288 0.590 0.341
O 0.399 0.502 0.579
O 0.454 0.800 0.691
O 0.375 0.161 0.685
O 0.031 0.973 0.181
O 0.364 0.974 0.447
O 0.638 0.757 0.514
O 0.325 0.968 0.917
O 0.580 0.128 0.132
O 0.166 0.954 0.856
O 0.638 0.257 0.513
O 0.363 0.227 0.336
O 0.727 0.040 0.360
O 0.951 0.999 0.628
O 0.975 0.313 0.693
O 0.807 0.604 0.666
O 0.713 0.225 0.176
O 0.892 0.450 0.397
O 0.103 0.205 0.512
Ca has 4 to 6 O at 2.23–2.56 Å; Ge has 4 O at 1.73–1.78 Å; O–O contacts of 1.20–1.21 Å.

The lowest states of the two searches for Ca5Ge2Kr3O15, in the potential:
group  atoms  Å³/atom  meV/atom
P1        50    20.08       0.0
P1        50    18.57      13.5
P1        50    18.95      14.1
P1        50    18.58      15.0
P1        50    20.35      15.1
P1        50    19.27      17.2
P1        50    18.57      30.1
P1        50    18.68      32.3
P1        50    19.29      32.6
P1        50    18.88      33.1
P1        50    19.39      33.9
P1        50    18.37      34.3

The lowest of them:
P1; a 5.493, b 10.075, c 18.472, α 79.4, β 89.6, γ 87.5
Ca 0.169 0.348 0.755
Ca 0.165 0.683 0.824
Ca 0.345 0.072 0.199
Ca 0.367 0.728 0.208
Ca 0.929 0.617 0.071
Ca 0.863 0.273 0.064
Ca 0.684 0.813 0.902
Ca 0.647 0.168 0.886
Ca 0.195 0.929 0.024
Ca 0.369 0.482 0.976
Ge 0.922 0.912 0.174
Ge 0.704 0.468 0.846
Ge 0.091 0.007 0.849
Ge 0.437 0.413 0.140
Kr 0.001 0.245 0.299
Kr 0.939 0.390 0.589
Kr 0.462 0.673 0.654
Kr 0.426 0.412 0.422
Kr 0.496 0.040 0.519
Kr 0.076 0.753 0.465
O 0.561 0.249 0.163
O 0.635 0.473 0.066
O 0.401 0.990 0.871
O 0.918 0.991 0.932
O 0.011 0.639 0.942
O 0.542 0.615 0.861
O 0.614 0.907 0.190
O 0.027 0.059 0.115
O 0.550 0.740 0.086
O 0.738 0.362 0.932
O 0.605 0.826 0.026
O 0.249 0.239 0.984
O 0.968 0.907 0.634
O 0.015 0.022 0.637
O 0.539 0.015 0.341
O 0.580 0.898 0.366
O 0.757 0.646 0.317
O 0.940 0.582 0.305
O 0.445 0.192 0.674
O 0.530 0.083 0.703
O 0.160 0.416 0.089
O 0.412 0.513 0.206
O 0.997 0.168 0.804
O 0.979 0.880 0.808
O 0.969 0.512 0.796
O 0.526 0.370 0.798
O 0.042 0.785 0.127
O 0.115 0.892 0.250
O 0.216 0.708 0.974
O 0.419 0.140 0.002
Ca has 3 to 7 O at 2.13–2.62 Å; Ge has 4 O at 1.71–1.79 Å; O–O contacts of 1.20–1.53 Å.

The lowest states of the two searches for Ca6Ge2Kr3O16, in the potential:
group  atoms  Å³/atom  meV/atom
P1        54    18.47       0.0
P1        54    18.64       0.1
P1        54    18.59       0.2
P1        54    18.66       0.2
P1        54    18.51       0.2
P1        54    19.49       1.1
P1        54    18.89      54.1
P1        27    18.81      54.2
P1        54    18.84      54.9
P1        27    18.96      55.4
P1        27    18.82      57.1
P1        27    18.50      59.8

The lowest of them:
P1; a 5.510, b 11.158, c 16.272, α 86.3, β 87.4, γ 89.9
Ca 0.194 0.265 0.577
Ca 0.716 0.280 0.417
Ca 0.737 0.779 0.417
Ca 0.215 0.764 0.577
Ca 0.803 0.069 0.293
Ca 0.671 0.502 0.568
Ca 0.262 0.015 0.426
Ca 0.131 0.529 0.700
Ca 0.744 0.001 0.568
Ca 0.685 0.568 0.293
Ca 0.250 0.031 0.700
Ca 0.190 0.515 0.426
Ge 0.694 0.755 0.663
Ge 0.239 0.786 0.331
Ge 0.693 0.255 0.662
Ge 0.237 0.286 0.331
Kr 0.953 0.573 0.936
Kr 0.881 0.273 0.075
Kr 0.948 0.912 0.856
Kr 0.955 0.820 0.104
Kr 0.434 0.549 0.107
Kr 0.431 0.091 0.949
O 0.856 0.082 0.433
O 0.252 0.468 0.568
O 0.340 0.070 0.560
O 0.594 0.582 0.433
O 0.623 0.290 0.556
O 0.447 0.168 0.336
O 0.484 0.638 0.657
O 0.029 0.668 0.335
O 0.411 0.216 0.708
O 0.968 0.255 0.286
O 0.963 0.713 0.707
O 0.306 0.800 0.437
O 0.522 0.755 0.286
O 0.791 0.790 0.556
O 0.140 0.301 0.437
O 0.904 0.137 0.657
O 0.545 0.888 0.685
O 0.094 0.923 0.309
O 0.840 0.388 0.683
O 0.391 0.423 0.310
O 0.503 0.394 0.876
O 0.933 0.208 0.844
O 0.024 0.301 0.860
O 0.451 0.466 0.821
O 0.448 0.765 0.936
O 0.323 0.080 0.155
O 0.509 0.027 0.168
O 0.452 0.730 0.868
O 0.771 0.482 0.425
O 0.164 0.968 0.569
O 0.076 0.570 0.560
O 0.682 0.981 0.425
Ca has 5 to 7 O at 2.26–2.72 Å; Ge has 4 O at 1.73–1.80 Å; O–O contacts of 1.20–1.49 Å.

The lowest states of the two searches for Ca4Ge2Kr3O14, in the potential:
group  atoms  Å³/atom  meV/atom
P1        46    18.53       0.0
P1        46    18.46       2.4
P1        46    18.32       2.8
P1        46    19.18       3.7
P1        46    19.22       5.3
P1        46    19.13       5.5
P1        46    20.64      20.3
P1        46    20.61      20.6
P1        46    20.71      21.1
P1        46    20.10      22.9
P1        46    20.89      23.4
P1        46    20.13      23.7

The lowest of them:
P1; a 7.375, b 10.017, c 12.211, α 71.0, β 88.9, γ 87.8
Ca 0.556 0.932 0.836
Ca 0.351 0.278 0.170
Ca 0.292 0.299 0.884
Ca 0.075 0.731 0.796
Ca 0.764 0.299 0.874
Ca 0.042 0.086 0.109
Ca 0.819 0.748 0.043
Ca 0.313 0.740 0.052
Ge 0.567 0.518 0.018
Ge 0.554 0.059 0.033
Ge 0.983 0.480 0.997
Ge 0.056 0.979 0.894
Kr 0.769 0.225 0.605
Kr 0.541 0.898 0.582
Kr 0.264 0.233 0.602
Kr 0.063 0.485 0.317
Kr 0.309 0.786 0.346
Kr 0.804 0.835 0.319
O 0.649 0.187 0.317
O 0.504 0.442 0.393
O 0.273 0.124 0.354
O 0.449 0.561 0.713
O 0.971 0.977 0.510
O 0.932 0.538 0.591
O 0.916 0.656 0.597
O 0.093 0.924 0.575
O 0.274 0.554 0.755
O 0.132 0.116 0.290
O 0.628 0.521 0.362
O 0.792 0.244 0.307
O 0.537 0.140 0.878
O 0.109 0.325 0.048
O 0.565 0.694 0.931
O 0.423 0.509 0.135
O 0.790 0.493 0.083
O 0.749 0.125 0.069
O 0.515 0.433 0.722
O 0.351 0.107 0.086
O 0.084 0.637 0.990
O 0.564 0.879 0.050
O 0.523 0.382 0.968
O 0.924 0.503 0.855
O 0.247 0.904 0.844
O 0.056 0.891 0.048
O 0.043 0.159 0.876
O 0.874 0.902 0.846
Ca has 5 to 7 O at 2.22–2.66 Å; Ge has 4 O at 1.71–1.81 Å; O–O contacts of 1.20–1.37 Å.

The lowest states of the two searches for Ca5Ge3Kr3O17, in the potential:
group  atoms  Å³/atom  meV/atom
P1        56    17.68       0.0
P1        56    17.24       4.1
P1        56    17.44       6.1
P1        56    17.24       7.9
P1        56    17.23       8.4
P1        56    17.32       8.8
P1        28    18.65      18.9
P1        56    18.68      19.0
P1        28    18.69      19.1
P1        28    18.66      19.3
P1        56    18.84      20.1
P1        28    18.82      21.1

The lowest of them:
P1; a 7.083, b 11.945, c 12.549, α 73.0, β 77.3, γ 88.3
Ca 0.791 0.568 0.303
Ca 0.928 0.722 0.907
Ca 0.331 0.024 0.451
Ca 0.841 0.581 0.642
Ca 0.565 0.785 0.759
Ca 0.807 0.070 0.300
Ca 0.931 0.102 0.917
Ca 0.316 0.517 0.477
Ca 0.897 0.001 0.697
Ca 0.518 0.257 0.781
Ge 0.219 0.712 0.662
Ge 0.933 0.880 0.511
Ge 0.605 0.772 0.457
Ge 0.239 0.201 0.648
Ge 0.876 0.304 0.603
Ge 0.614 0.280 0.450
Kr 0.387 0.604 0.066
Kr 0.274 0.922 0.967
Kr 0.608 0.840 0.140
Kr 0.371 0.104 0.181
Kr 0.225 0.409 0.917
Kr 0.693 0.357 0.114
O 0.165 0.591 0.624
O 0.582 0.916 0.387
O 0.879 0.720 0.729
O 0.742 0.925 0.599
O 0.747 0.623 0.818
O 0.715 0.877 0.863
O 0.482 0.732 0.603
O 0.987 0.542 0.438
O 0.951 0.680 0.110
O 0.094 0.813 0.245
O 0.234 0.723 0.794
O 0.840 0.594 0.102
O 0.206 0.791 0.307
O 0.902 0.919 0.881
O 0.566 0.661 0.402
O 0.849 0.756 0.482
O 0.144 0.846 0.571
O 0.190 0.086 0.602
O 0.562 0.422 0.384
O 0.823 0.178 0.719
O 0.728 0.406 0.649
O 0.113 0.541 0.341
O 0.595 0.131 0.944
O 0.485 0.246 0.596
O 0.036 0.995 0.395
O 0.968 0.142 0.096
O 0.092 0.339 0.233
O 0.214 0.182 0.792
O 0.878 0.037 0.119
O 0.220 0.320 0.285
O 0.678 0.235 0.930
O 0.581 0.171 0.391
O 0.852 0.283 0.473
O 0.129 0.333 0.581
Ca has 5 to 7 O at 2.20–2.66 Å; Ge has 4 O at 1.71–1.84 Å; O–O contacts of 1.20–1.52 Å.

The lowest states of the two searches for Ca7Ge3Kr3O19, in the potential:
group  atoms  Å³/atom  meV/atom
P1        32    16.08       0.0
P1        32    16.06       5.6
P1        64    16.28       6.3
P1        32    16.26       9.4
P1        32    15.84      10.0
P1        32    16.97      14.8
P1        64    16.28      17.1
P1        64    16.38      21.6
P1        64    16.42      21.9
P1        64    15.92      25.4
P1        64    16.34      27.3
P1        64    16.16      29.8

The lowest of them:
P1; a 7.080, b 8.375, c 9.477, α 87.9, β 74.6, γ 71.9
Ca 0.049 0.035 0.439
Ca 0.286 0.512 0.302
Ca 0.898 0.298 0.164
Ca 0.058 0.437 0.717
Ca 0.601 0.370 0.626
Ca 0.468 0.071 0.130
Ca 0.693 0.797 0.417
Ge 0.028 0.853 0.175
Ge 0.502 0.176 0.415
Ge 0.184 0.485 0.990
Kr 0.603 0.727 0.911
Kr 0.311 0.066 0.795
Kr 0.061 0.809 0.708
O 0.893 0.228 0.716
O 0.040 0.781 0.352
O 0.385 0.027 0.391
O 0.777 0.894 0.170
O 0.198 0.672 0.065
O 0.332 0.355 0.522
O 0.697 0.082 0.499
O 0.933 0.484 0.430
O 0.454 0.647 0.432
O 0.954 0.464 0.970
O 0.813 0.563 0.576
O 0.660 0.140 0.878
O 0.122 0.025 0.166
O 0.236 0.344 0.127
O 0.884 0.331 0.416
O 0.568 0.624 0.292
O 0.832 0.171 0.858
O 0.580 0.259 0.244
O 0.333 0.460 0.812
Ca has 5 to 8 O at 2.17–2.69 Å; Ge has 4 O at 1.72–1.79 Å; O–O contacts of 1.29–1.47 Å.
